# Carrier masses: Ga2Sb5F21, polymorph S5

The nominal charges in Ga2Sb5F21 are Ga +3, Sb +3 and F -1.

Band edges (VASP, r²SCAN without spin–orbit coupling; interpolated by BoltzTraP2)
| State | Share that it stands for at 300 K | k-points | Valence top (eV) | Conduction bottom (eV) | Gap (eV) | Fit's miss at held-out points (meV) |
| --- | --- | --- | --- | --- | --- | --- |
| S5 | 1.00 | 165 | 0.110 | 5.359 | 5.249 | 1.4 |

Effective masses at 300 K and a net doping of 10¹⁷ per cm³, in mₑ (BoltzTraP2; the conductivity mass is the harmonic mean of three perpendicular axes; k and [u v w], a lattice direction within 8°, refer to the cell that was run, which may be oblique and unlike the conventional one, and directions in round brackets are Cartesian in its frame; ± is the largest change with a tenth of the k-points left out)
| State | Carriers | Edge's character in the run that relaxed the cell | Edge at k | Valleys there, with spin | Band's width (eV) | Conductivity mass | Lightest | Heaviest | Density-of-states mass |
| --- | --- | --- | --- | --- | --- | --- | --- | --- | --- |
| S5 | holes | F p 56%, Sb s 28%, Sb p 14% | (0.5, 0, 0.5) | 2 | 0.18 | 6.95 ± 0.20 | 3.9 along (−0.05, −0.04, 1.00) | 18 along [1 2 0] | 6.8 |
| S5 | electrons | Sb p 58%, F p 20% | (0, 0.5, 0) | 2 | 0.57 | 2.01 ± 0.01 | 1.3 along [1 0 0] | 3.1 along (−0.10, 0.96, 0.25) | 2.5 |

The undoped crystal, with the gap for atoms at rest widened by 2.87 eV, as the dielectric-dependent hybrid of r²SCAN widens it
| State | T (K) | Gap (eV) | N_c (per cm³) | N_v (per cm³) | Carriers of each kind (per cm³) |
| --- | --- | --- | --- | --- | --- |
| S5 | 300 | 8.12 | 1.0×10²⁰ | 4.4×10²⁰ | 1.3×10⁻⁴⁸ |
| S5 | 600 | 8.12 | 3.1×10²⁰ | 1.3×10²¹ | 5.0×10⁻¹⁴ |
| S5 | 900 | 8.12 | 5.5×10²⁰ | 2.3×10²¹ | 0.021 |

The doped crystal at 300 K with one time between collisions (none for a conductivity mass over 3, and no Hall factor across an axis with such a mass)
| State | Carriers | Hall factor at 10¹⁷, for a field along the lightest, middle and heaviest axes |
| --- | --- | --- |
| S5 | electrons | none, none, 1.05 |

No mobility from the Boltzmann equation
For holes: The holes' conductivity mass is over 3 electron masses, so they would go only about an atomic spacing between collisions, and band transport doesn't describe them.
For electrons: It would need the static permittivity and the elastic constants of this cell from DFT.

Wall time and hardware
VASP, r²SCAN, the density and the bands at 165 k-points, with their fit; 28 atoms; 1229 s on 60 CPUs (Intel Xeon)
BoltzTraP2, four fits of the bands with their transport sums; 28 atoms; 12 s on 4 CPUs (AMD EPYC)
BoltzTraP2, one fit with the sums for the Hall factor; 28 atoms; 12 s on 16 CPUs (AMD EPYC)
